# Searches of neighbouring compositions: Er3Bi8Sb

DFT here is VASP in r²SCAN+rVV10. “The potential” is a learned interatomic potential.

Er3Bi7Sb, as DFT relaxed it:
Pm; a 13.180, b 4.295, c 13.438, α 90.0, β 119.0, γ 90.0
Er 1a 0.672 0.000 0.479
Er 1a 0.774 0.000 0.829
Er 1a 0.010 0.000 0.719
Er 1b 0.308 0.500 0.540
Er 1b 0.214 0.500 0.205
Er 1b 0.976 0.500 0.308
Bi 1b 0.559 0.500 0.793
Bi 1a 0.535 0.000 0.959
Bi 1a 0.799 0.000 0.116
Bi 1a 0.279 0.000 0.726
Bi 1a 0.426 0.000 0.239
Bi 1b 0.186 0.500 0.906
Bi 1b 0.708 0.500 0.299
Bi 1b 0.446 0.500 0.071
Bi 1b 0.918 0.500 0.042
Bi 1b 0.094 0.500 0.586
Bi 1a 0.518 0.000 0.607
Bi 1a 0.072 0.000 0.986
Bi 1a 0.891 0.000 0.440
Bi 1b 0.819 0.500 0.679
Sb 1b 0.466 0.500 0.419
Sb 1a 0.164 0.000 0.348
Er has 11 or 13 neighbours at 3.13–4.30 Å; Bi has 6 to 8 neighbours at 3.04–3.86 Å; Sb has 6 or 8 neighbours at 3.09–3.24 Å.

The relaxation of Er3Bi7Sb on the coarser k-mesh, printed by the script:
step    energy/eV  volume/Å³  force/(eV/Å)  pressure/GPa  cycles
   1  -1074.83921    657.308        0.2579         0.526      13
   2  -1074.84026    670.539        0.2592        -0.615      22
   3  -1074.87934    666.517        0.1893        -0.201      16
   4  -1074.90228    662.741         0.115         0.253      17
   5  -1074.91338    664.796        0.0278         0.014      12
   6  -1074.85189    664.796        0.1054         0.064      13
   7  -1074.81164     678.18        0.1214        -0.986      60
   8  -1074.85514    665.286        0.1184         0.042      15
   9  -1074.86106    665.782         0.106         0.008      15
  10   -1074.8657    665.481        0.0268         0.006      11

VASP's OSZICAR for Er3Bi7Sb, on the final 8×3×3 k-mesh:
       N       E                     dE             d eps       ncg     rms          rms(c)
DAV:   1    -0.107482350258E+04   -0.10748E+04   -0.58917E+00 14960   0.189E+01    0.241E+00
DAV:   2    -0.107484404418E+04   -0.20542E-01   -0.90580E-01 15384   0.131E+01    0.168E+00
DAV:   3    -0.107487837214E+04   -0.34328E-01   -0.42549E-01 18296   0.470E+00    0.110E+00
DAV:   4    -0.107488679983E+04   -0.84277E-02   -0.47719E-02 16160   0.272E+00    0.480E-01
DAV:   5    -0.107488981076E+04   -0.30109E-02   -0.22661E-02 18264   0.125E+00    0.802E-02
DAV:   6    -0.107489020311E+04   -0.39235E-03   -0.48599E-03 18216   0.672E-01    0.586E-02
DAV:   7    -0.107489037187E+04   -0.16876E-03   -0.18395E-03 17112   0.360E-01    0.245E-02
DAV:   8    -0.107489041603E+04   -0.44159E-04   -0.54559E-04 13232   0.210E-01    0.183E-02
DAV:   9    -0.107489042413E+04   -0.81024E-05   -0.23955E-04  9248   0.127E-01    0.508E-03
DAV:  10    -0.107489042887E+04   -0.47343E-05   -0.95750E-05  8560   0.946E-02    0.313E-03
DAV:  11    -0.107489043131E+04   -0.24462E-05   -0.41748E-05  8000   0.624E-02
   1 F= -.10748904E+04 E0= -.10748657E+04  d E =-.494619E-01

Er2Bi4Sb, as DFT relaxed it:
Pm; a 13.397, b 4.301, c 14.773, α 90.0, β 101.2, γ 90.0
Er 1a 0.396 0.000 0.249
Er 1b 0.604 0.500 0.786
Er 1a 0.656 0.000 0.160
Er 1b 0.347 0.500 0.870
Er 1a 0.676 0.000 0.444
Er 1b 0.334 0.500 0.600
Er 1a 0.947 0.000 0.646
Er 1b 0.043 0.500 0.386
Bi 1a 0.141 0.000 0.242
Bi 1b 0.854 0.500 0.791
Bi 1a 0.162 0.000 0.857
Bi 1b 0.137 0.500 0.699
Bi 1b 0.839 0.500 0.178
Bi 1a 0.421 0.000 0.041
Bi 1b 0.028 0.500 0.097
Bi 1a 0.971 0.000 0.934
Bi 1a 0.149 0.000 0.533
Bi 1a 0.860 0.000 0.333
Bi 1b 0.276 0.500 0.085
Bi 1a 0.722 0.000 0.951
Bi 1b 0.279 0.500 0.365
Bi 1b 0.577 0.500 0.286
Bi 1b 0.577 0.500 0.569
Bi 1a 0.429 0.000 0.469
Sb 1b 0.857 0.500 0.500
Sb 1b 0.581 0.500 0.991
Sb 1a 0.719 0.000 0.673
Sb 1a 0.426 0.000 0.751
Er has 9 to 14 neighbours at 3.10–4.30 Å; Bi has 6 to 8 neighbours at 2.99–3.81 Å; Sb has 5 to 8 neighbours at 3.00–3.32 Å.

The relaxation of Er2Bi4Sb on the coarser k-mesh, printed by the script:
step    energy/eV  volume/Å³  force/(eV/Å)  pressure/GPa  cycles
   1  -1313.08696    823.651        0.5619         0.673      13
   2  -1313.13986    840.231         0.525          -0.5      14
   3   -1313.4544    838.895        0.3317        -0.385      15
   4  -1313.58825    834.496         0.219         0.057      15
   5  -1313.63768    835.641        0.0713         0.031      14
   6    -1313.642    835.904        0.0465         0.027      12
   7  -1313.64304    836.428         0.024        -0.026      13
   8  -1313.06698    836.427        0.3002         0.074      13
   9  -1313.01963     819.81        0.2939         1.277      12
  10  -1313.26171    835.644        0.2004         0.048      15
  11  -1313.29946    835.644        0.2061        -0.015      13
  12  -1313.25059    819.043        0.2101         1.193      11
  13  -1313.35982    834.001        0.0596         0.039      13
  14  -1313.36661    834.358        0.0246         0.005      12
  15  -1313.34489    834.358        0.0828         0.059      13
  16  -1313.28559    851.155        0.0784        -1.037      14
  17  -1313.36495    835.125        0.0568        -0.004      15
  18  -1313.36923    834.958        0.0136         0.037      11

VASP's OSZICAR for Er2Bi4Sb, on the final 8×3×3 k-mesh:
       N       E                     dE             d eps       ncg     rms          rms(c)
DAV:   1    -0.131329954255E+04   -0.13133E+04   -0.71456E+00 18910   0.197E+01    0.260E+00
DAV:   2    -0.131332160101E+04   -0.22058E-01   -0.11582E+00 20130   0.119E+01    0.201E+00
DAV:   3    -0.131336654670E+04   -0.44946E-01   -0.44816E-01 23310   0.502E+00    0.155E+00
DAV:   4    -0.131338012105E+04   -0.13574E-01   -0.80269E-02 22460   0.237E+00    0.589E-01
DAV:   5    -0.131338363713E+04   -0.35161E-02   -0.22226E-02 20030   0.153E+00    0.945E-02
DAV:   6    -0.131338445785E+04   -0.82071E-03   -0.83429E-03 22480   0.778E-01    0.757E-02
DAV:   7    -0.131338473102E+04   -0.27317E-03   -0.26586E-03 22130   0.430E-01    0.459E-02
DAV:   8    -0.131338480461E+04   -0.73596E-04   -0.90662E-04 19170   0.249E-01    0.162E-02
DAV:   9    -0.131338483064E+04   -0.26029E-04   -0.36567E-04 11710   0.154E-01    0.696E-03
DAV:  10    -0.131338484131E+04   -0.10669E-04   -0.16217E-04 10790   0.100E-01    0.453E-03
DAV:  11    -0.131338484291E+04   -0.15973E-05   -0.74235E-05 10120   0.742E-02
   1 F= -.13133848E+04 E0= -.13133692E+04  d E =-.312334E-01

Er2Bi5Sb, as DFT relaxed it:
P1; a 4.470, b 4.530, c 37.807, α 90.0, β 90.0, γ 90.0
Er 0.113 0.710 0.465
Er 0.112 0.707 0.303
Er 0.612 0.184 0.225
Er 0.113 0.682 0.627
Er 0.613 0.209 0.546
Er 0.612 0.210 0.385
Bi 0.108 0.884 0.135
Bi 0.107 0.825 0.051
Bi 0.112 0.710 0.384
Bi 0.608 0.333 0.141
Bi 0.108 0.832 0.709
Bi 0.107 0.879 0.794
Bi 0.605 0.390 0.884
Bi 0.607 0.376 0.056
Bi 0.112 0.686 0.221
Bi 0.608 0.338 0.969
Bi 0.108 0.891 0.965
Bi 0.608 0.328 0.797
Bi 0.608 0.381 0.712
Bi 0.113 0.711 0.546
Bi 0.105 0.838 0.880
Sb 0.613 0.210 0.466
Sb 0.612 0.210 0.304
Sb 0.613 0.186 0.628
Er has 6 neighbours at 3.01–3.25 Å; Bi has 5 to 7 neighbours at 3.02–4.13 Å; Sb has 5 or 6 neighbours at 3.01–3.20 Å.

The relaxation of Er2Bi5Sb on the coarser k-mesh, printed by the script:
step    energy/eV  volume/Å³  force/(eV/Å)  pressure/GPa  cycles
   1  -1158.37834    747.512        0.2964         0.507      15
   2  -1158.43882    762.559         0.309        -0.455      13
   3  -1158.54509    765.631        0.2299        -0.258      16
   4  -1158.58869    765.833        0.2524        -0.151      15
   5  -1158.62278    765.122         0.289         0.025      14
   6  -1158.68351    762.437        0.3007         0.267      16
   7  -1158.72226    762.436        0.3004         0.313      16
   8   -1158.7447    763.701         0.299           0.1      15
   9  -1158.76242     766.69        0.1941        -0.138      14
  10  -1158.77449    766.817        0.1073        -0.069      13
  11  -1158.78089    765.238        0.0673         0.065      14
  12  -1158.78293    764.744        0.1018          0.06      14
  13  -1158.78511    765.938        0.0681        -0.013      12
  14  -1158.78507    766.195        0.1141        -0.004      12
  15  -1158.78756    766.236        0.0613         0.012      13
  16  -1158.78819     765.82         0.032         0.008      13
  17   -1158.7586     765.82        0.0942         0.044      14
  18    -1158.707    750.606        0.1222         1.107      15
  19  -1158.75908     765.31        0.0594        -0.028      14
  20  -1158.75351    765.883        0.0977        -0.068      13
  21  -1158.76173    764.733        0.0432         0.054      13
  22  -1158.76352    765.714        0.0299         0.005      12

VASP's OSZICAR for Er2Bi5Sb, on the final 8×7×1 k-mesh:
       N       E                     dE             d eps       ncg     rms          rms(c)
DAV:   1    -0.116016153047E+04   -0.11602E+04   -0.60294E+00 18728   0.272E+01    0.430E+00
DAV:   2    -0.115872250751E+04    0.14390E+01   -0.50510E+00 20288   0.147E+01    0.229E+00
DAV:   3    -0.115878216752E+04   -0.59660E-01   -0.68056E-01 20688   0.733E+00    0.156E+00
DAV:   4    -0.115876101522E+04    0.21152E-01   -0.23533E-01 22048   0.486E+00    0.599E-01
DAV:   5    -0.115876651815E+04   -0.55029E-02   -0.10503E-01 21272   0.294E+00    0.292E-01
DAV:   6    -0.115876781903E+04   -0.13009E-02   -0.25289E-02 23144   0.141E+00    0.151E-01
DAV:   7    -0.115876841419E+04   -0.59516E-03   -0.66767E-03 20416   0.704E-01    0.780E-02
DAV:   8    -0.115876859774E+04   -0.18355E-03   -0.21427E-03 23720   0.362E-01    0.352E-02
DAV:   9    -0.115876863227E+04   -0.34528E-04   -0.47781E-04 20528   0.175E-01    0.137E-02
DAV:  10    -0.115876864094E+04   -0.86648E-05   -0.15277E-04 12720   0.101E-01    0.598E-03
DAV:  11    -0.115876864335E+04   -0.24099E-05   -0.57556E-05 10808   0.733E-02
   1 F= -.11587686E+04 E0= -.11587635E+04  d E =-.102534E-01

Er2Bi7Sb, as DFT relaxed it:
P1; a 4.474, b 4.480, c 30.560, α 91.3, β 91.1, γ 91.3
Er 0.506 0.992 0.227
Er 0.018 0.495 0.387
Er 0.343 0.824 0.510
Er 0.859 0.338 0.675
Bi 0.298 0.075 0.013
Bi 0.764 0.617 0.992
Bi 0.358 0.867 0.120
Bi 0.530 0.009 0.410
Bi 0.819 0.405 0.101
Bi 0.530 0.520 0.306
Bi 0.008 0.491 0.201
Bi 0.449 0.030 0.799
Bi 0.831 0.813 0.593
Bi 0.778 0.554 0.888
Bi 0.238 0.090 0.909
Bi 0.330 0.315 0.593
Bi 0.984 0.488 0.781
Bi 0.360 0.838 0.699
Sb 0.032 0.017 0.306
Sb 0.835 0.316 0.487
Er has 9 or 10 neighbours at 3.15–4.21 Å; Bi has 5 to 8 neighbours at 2.99–3.51 Å; Sb has 6 or 8 neighbours at 2.99–3.45 Å.

The relaxation of Er2Bi7Sb on the coarser k-mesh, printed by the script:
step    energy/eV  volume/Å³  force/(eV/Å)  pressure/GPa  cycles
   1  -1002.41909    601.684        0.2118         0.723      15
   2  -1002.48339    613.791        0.2022        -0.262      15
   3  -1002.53023    613.827         0.146         0.046      16
   4  -1002.56156    613.765        0.2007          0.04      15
   5  -1002.57715     612.85         0.204         0.058      15
   6  -1002.59621    612.369        0.2457          0.08      17
   7   -1002.6248    613.542        0.1128        -0.022      15
   8  -1002.62477    613.542        0.1139        -0.014      12
   9  -1002.57504     601.35        0.1257         0.967      14
  10  -1002.62712    612.268        0.0923         0.116      14
  11  -1002.63526     613.06         0.073        -0.012      12
  12  -1002.63528    613.042        0.0666        -0.009      12
  13  -1002.63841    613.273        0.0193        -0.025      12
  14  -1002.58536    613.273        0.1096        -0.058      13
  15  -1002.55018    601.086        0.0831         0.975      13
  16  -1002.59662    611.981         0.053         0.004      13
  17  -1002.59794    611.571        0.0343         0.059      12
  18   -1002.5998    612.193        0.0211         0.017      12
  19  -1002.60026    612.887        0.0193        -0.088      13
  20  -1002.60063    612.255        0.0218        -0.006      16
  21  -1002.60068    612.067        0.0179        -0.004      14

VASP's OSZICAR for Er2Bi7Sb, on the final 8×8×1 k-mesh:
       N       E                     dE             d eps       ncg     rms          rms(c)
DAV:   1    -0.100306211320E+04   -0.10031E+04   -0.68320E+00 19850   0.198E+01    0.277E+00
DAV:   2    -0.100255797639E+04    0.50414E+00   -0.27027E+00 20340   0.150E+01    0.153E+00
DAV:   3    -0.100259955871E+04   -0.41582E-01   -0.46548E-01 21820   0.523E+00    0.108E+00
DAV:   4    -0.100261328393E+04   -0.13725E-01   -0.12283E-01 22630   0.251E+00    0.503E-01
DAV:   5    -0.100261585776E+04   -0.25738E-02   -0.18761E-02 23420   0.123E+00    0.144E-01
DAV:   6    -0.100261632786E+04   -0.47010E-03   -0.36785E-03 23850   0.458E-01    0.491E-02
DAV:   7    -0.100261641249E+04   -0.84630E-04   -0.87207E-04 23770   0.242E-01    0.251E-02
DAV:   8    -0.100261643005E+04   -0.17560E-04   -0.24848E-04 18770   0.111E-01    0.862E-03
DAV:   9    -0.100261643289E+04   -0.28314E-05   -0.74836E-05 12150   0.779E-02    0.314E-03
DAV:  10    -0.100261643367E+04   -0.78357E-06   -0.32929E-05 11790   0.475E-02
   1 F= -.10026164E+04 E0= -.10026006E+04  d E =-.316162E-01

Bi, as DFT relaxed it:
R-3m; a 4.528, b 4.528, c 12.037, α 90.0, β 90.0, γ 120.0
Bi 6c 0.000 0.000 0.767
Bi has 6 neighbours at 3.06–3.56 Å.

The relaxation of Bi on the coarser k-mesh, printed by the script:
step   energy/eV  volume/Å³  force/(eV/Å)  pressure/GPa  cycles
   1  -115.73897      73.71        0.0258         -0.84       9
   2  -115.74498     72.238        0.0727        -0.457       9
   3  -115.74702     70.928        0.0179         0.108       9
   4  -115.74729     71.253         0.003         0.017      10

VASP's OSZICAR for Bi, on the final 9×10×8 k-mesh:
       N       E                     dE             d eps       ncg     rms          rms(c)
DAV:   1    -0.115738957875E+03   -0.11574E+03   -0.39924E-01 30664   0.118E+01    0.359E-01
DAV:   2    -0.115739669736E+03   -0.71186E-03   -0.25602E-02 36060   0.219E+00    0.211E-01
DAV:   3    -0.115740140295E+03   -0.47056E-03   -0.30769E-03 35984   0.853E-01    0.762E-02
DAV:   4    -0.115740250332E+03   -0.11004E-03   -0.16896E-04 33220   0.203E-01    0.285E-02
DAV:   5    -0.115740265076E+03   -0.14745E-04   -0.33732E-05 32004   0.566E-02    0.408E-03
DAV:   6    -0.115740266153E+03   -0.10767E-05   -0.14826E-06 27898   0.131E-02    0.181E-03
DAV:   7    -0.115740266861E+03   -0.70761E-06   -0.26646E-07 17068   0.595E-03    0.585E-04
DAV:   8    -0.115740267071E+03   -0.20999E-06   -0.94704E-08 16560   0.618E-03
   1 F= -.11574027E+03 E0= -.11574004E+03  d E =-.450374E-03

Er3BiSb2, as DFT relaxed it:
P-3m1; a 4.353, b 4.353, c 10.627, α 90.0, β 90.0, γ 120.0
Er 2d 0.333 0.667 0.171
Er 1b 0.000 0.000 0.500
Bi 1a 0.000 0.000 0.000
Sb 2d 0.667 0.333 0.335
Er has 6 neighbours at 3.06–3.10 Å; Bi has 6 neighbours at 3.10 Å; Sb has 6 neighbours at 3.06 Å.

The relaxation of Er3BiSb2 on the coarser k-mesh, printed by the script:
step   energy/eV  volume/Å³  force/(eV/Å)  pressure/GPa  cycles
   1  -217.01705    177.383        0.0718         -1.09      11
   2  -217.02718    173.859        0.0796         0.241      15
   3  -217.02866    174.346        0.0228         0.018      11
   4   -217.0295     174.36        0.0051         0.032      14

VASP's OSZICAR for Er3BiSb2, on the final 9×9×3 k-mesh:
       N       E                     dE             d eps       ncg     rms          rms(c)
DAV:   1    -0.216991257043E+03   -0.21699E+03   -0.22729E+00  6048   0.183E+01    0.193E+00
DAV:   2    -0.217004701539E+03   -0.13444E-01   -0.17148E-01  6200   0.673E+00    0.156E+00
DAV:   3    -0.217008426965E+03   -0.37254E-02   -0.37254E-02  6200   0.271E+00    0.551E-01
DAV:   4    -0.217009695306E+03   -0.12683E-02   -0.56714E-03  6168   0.155E+00    0.139E-01
DAV:   5    -0.217009886907E+03   -0.19160E-03   -0.13367E-03  6168   0.586E-01    0.336E-02
DAV:   6    -0.217009915015E+03   -0.28108E-04   -0.32412E-04  6174   0.260E-01    0.235E-02
DAV:   7    -0.217009921528E+03   -0.65130E-05   -0.81920E-05  5210   0.139E-01    0.309E-03
DAV:   8    -0.217009921508E+03    0.20118E-07   -0.22244E-05  4264   0.732E-02    0.235E-03
DAV:   9    -0.217009921343E+03    0.16577E-06   -0.81467E-06  3862   0.378E-02
   1 F= -.21700992E+03 E0= -.21700747E+03  d E =-.490964E-02

The lowest states of the two searches for Er2Bi6Sb, in the potential:
group  atoms  Å³/atom  meV/atom
P21/m     18    30.56       0.0
Cm        18    30.82       7.5
Pm        18    30.54       9.9
Cm        18    31.14      12.6
P1        36    30.82      14.9
Pm        18    30.48      15.6
C2/m       9    28.91      26.6
Cm        27    28.94      31.5
P1        27    28.96      31.7
Cm        18    28.99      31.9
P1        27    28.90      33.7
Cm        18    29.43      34.0

The lowest of them:
P21/m; a 10.454, b 4.299, c 12.304, α 90.0, β 95.8, γ 90.0
Er 2e 0.676 0.250 0.665
Er 2e 0.144 0.750 0.608
Bi 2e 0.773 0.750 0.865
Bi 2e 0.548 0.250 0.408
Bi 2e 0.580 0.250 0.922
Bi 2e 0.335 0.250 0.754
Bi 2e 0.013 0.750 0.253
Bi 2e 0.147 0.750 0.891
Sb 2e 0.841 0.750 0.563
Er has 10 neighbours at 3.02–4.02 Å; Bi has 5 to 8 neighbours at 3.08–3.83 Å; Sb has 5 neighbours at 3.02–3.16 Å.

The lowest states of the two searches for Er3Bi7Sb, in the potential:
group  atoms  Å³/atom  meV/atom
Pm        22    29.88       0.0
Pm        22    29.88       0.1
Pm        22    29.88       3.4
Pm        22    29.88       4.0
Pm        22    29.81       4.9
P21/m     22    29.82       5.1
P1        22    29.20      36.9
P1        22    29.20      37.0
Cm        11    29.24      37.9
P1        22    29.19      38.1
P1        22    29.17      38.4
P1        22    29.20      39.9

The lowest of them:
Pm; a 13.110, b 4.279, c 13.416, α 90.0, β 119.2, γ 90.0
Er 1a 0.671 0.000 0.479
Er 1a 0.776 0.000 0.832
Er 1a 0.014 0.000 0.720
Er 1b 0.308 0.500 0.538
Er 1b 0.210 0.500 0.202
Er 1b 0.975 0.500 0.308
Bi 1b 0.564 0.500 0.795
Bi 1a 0.534 0.000 0.957
Bi 1a 0.797 0.000 0.122
Bi 1a 0.284 0.000 0.724
Bi 1a 0.421 0.000 0.235
Bi 1b 0.188 0.500 0.904
Bi 1b 0.703 0.500 0.300
Bi 1b 0.449 0.500 0.072
Bi 1b 0.918 0.500 0.043
Bi 1b 0.094 0.500 0.586
Bi 1a 0.519 0.000 0.606
Bi 1a 0.070 0.000 0.987
Bi 1a 0.892 0.000 0.441
Bi 1b 0.820 0.500 0.679
Sb 1b 0.465 0.500 0.418
Sb 1a 0.163 0.000 0.347
Er has 11 or 13 neighbours at 3.12–4.28 Å; Bi has 6 to 8 neighbours at 3.04–3.87 Å; Sb has 6 or 8 neighbours at 3.08–3.22 Å.

The lowest states of the two searches for Er2Bi5Sb, in the potential:
group  atoms  Å³/atom  meV/atom
P1        24    31.15       0.0
P1        24    31.00       0.3
P1        24    31.24       1.2
P1        48    31.15       2.2
P1        24    31.70       2.8
Pm        48    31.34       3.2
P1        16    29.12      25.1
P1        32    29.13      26.7
P1        16    29.15      28.9
P1        24    29.67      33.0
Cm         8    29.68      33.6
P1        16    29.26      34.0

The lowest of them:
P1; a 4.413, b 4.426, c 38.282, α 89.4, β 89.4, γ 89.9
Er 0.086 0.662 0.465
Er 0.100 0.675 0.305
Er 0.607 0.173 0.228
Er 0.079 0.640 0.625
Er 0.579 0.153 0.546
Er 0.593 0.169 0.386
Bi 0.113 0.913 0.130
Bi 0.124 0.856 0.047
Bi 0.093 0.669 0.385
Bi 0.610 0.379 0.147
Bi 0.201 0.941 0.700
Bi 0.084 0.848 0.783
Bi 0.638 0.437 0.891
Bi 0.624 0.385 0.063
Bi 0.107 0.676 0.222
Bi 0.619 0.387 0.975
Bi 0.122 0.923 0.956
Bi 0.593 0.330 0.802
Bi 0.676 0.447 0.719
Bi 0.079 0.655 0.546
Bi 0.139 0.906 0.872
Sb 0.586 0.162 0.466
Sb 0.600 0.176 0.306
Sb 0.583 0.146 0.626
Er has 6 neighbours at 2.99–3.24 Å; Bi has 5 to 7 neighbours at 3.05–4.06 Å; Sb has 5 or 6 neighbours at 2.99–3.16 Å.

The lowest states of the two searches for Er2Bi7Sb, in the potential:
group  atoms  Å³/atom  meV/atom
P1        20    30.08       0.0
P1        20    30.08       0.4
P1        10    29.94       1.8
P1        20    30.22       5.9
P1        20    30.14       6.0
P1        20    30.04       8.8
P1        20    30.04       9.6
P1        20    30.06       9.9
P1        10    30.13      14.1
P1        20    30.14      15.1
P1        30    30.28      18.3
P1        30    30.24      18.6

The lowest of them:
P1; a 4.414, b 4.416, c 30.935, α 92.7, β 92.6, γ 90.5
Er 0.461 0.974 0.231
Er 0.992 0.502 0.388
Er 0.339 0.853 0.509
Er 0.878 0.390 0.671
Bi 0.339 0.049 0.016
Bi 0.814 0.569 0.989
Bi 0.405 0.911 0.126
Bi 0.506 0.018 0.411
Bi 0.881 0.432 0.100
Bi 0.486 0.504 0.308
Bi 0.951 0.465 0.202
Bi 0.413 0.970 0.801
Bi 0.847 0.861 0.591
Bi 0.796 0.508 0.885
Bi 0.276 0.034 0.911
Bi 0.346 0.362 0.591
Bi 0.935 0.447 0.775
Bi 0.386 0.899 0.698
Sb 0.989 0.002 0.308
Sb 0.829 0.342 0.487
Er has 9 or 10 neighbours at 3.14–4.22 Å; Bi has 5 to 8 neighbours at 2.99–3.71 Å; Sb has 6 or 8 neighbours at 2.99–3.39 Å.

The lowest states of the two searches for ErBi3Sb, in the potential:
group  atoms  Å³/atom  meV/atom
P21/m     10    29.38       0.0
Cmcm      10    29.54       3.5
P1        20    29.50       7.6
Pm        30    29.44      11.8
P1        30    29.45      12.1
P1        30    29.46      12.7
P1        20    29.59      23.9
P1        20    29.60      24.3
P1        20    29.58      24.9
P1        20    29.59      25.6
P1        20    29.58      26.3
P1        20    29.70      29.8

The lowest of them:
P1; a 4.339, b 4.341, c 15.612, α 87.5, β 90.0, γ 90.0
Er 0.698 0.122 0.850
Er 0.197 0.570 0.148
Bi 0.200 0.522 0.356
Bi 0.198 0.657 0.582
Bi 0.698 0.170 0.641
Bi 0.700 0.036 0.415
Bi 0.198 0.630 0.786
Bi 0.697 0.061 0.211
Sb 0.198 0.095 0.999
Sb 0.698 0.596 0.999
Er has 9 neighbours at 3.17–3.25 Å; Bi has 5 or 8 neighbours at 3.14–3.72 Å; Sb has 8 neighbours at 3.07–3.19 Å.

The lowest states of the two searches for Er2Bi4Sb, in the potential:
group  atoms  Å³/atom  meV/atom
Pm        28    29.42       0.0
Pm        28    29.34       0.0
Pm        28    29.40       1.3
Pm        28    29.40       1.4
Pm        28    29.39       1.7
Pm        28    29.38       2.0
Pm        28    29.42       2.3
Pm        28    29.40       3.1
Pm        28    29.34       3.8
Pm        28    29.34       8.7
Pm        28    29.45       9.2
Pm        28    29.36       9.5

The lowest of them:
Pm; a 13.334, b 4.282, c 14.719, α 90.0, β 101.5, γ 90.0
Er 1a 0.390 0.000 0.247
Er 1b 0.609 0.500 0.788
Er 1a 0.655 0.000 0.158
Er 1b 0.350 0.500 0.871
Er 1a 0.674 0.000 0.446
Er 1b 0.336 0.500 0.600
Er 1a 0.950 0.000 0.643
Er 1b 0.039 0.500 0.388
Bi 1a 0.131 0.000 0.247
Bi 1b 0.860 0.500 0.786
Bi 1a 0.166 0.000 0.860
Bi 1b 0.140 0.500 0.700
Bi 1b 0.838 0.500 0.177
Bi 1a 0.423 0.000 0.039
Bi 1b 0.028 0.500 0.093
Bi 1a 0.972 0.000 0.935
Bi 1a 0.151 0.000 0.532
Bi 1a 0.856 0.000 0.334
Bi 1b 0.271 0.500 0.084
Bi 1a 0.727 0.000 0.952
Bi 1b 0.276 0.500 0.363
Bi 1b 0.573 0.500 0.285
Bi 1b 0.577 0.500 0.570
Bi 1a 0.429 0.000 0.468
Sb 1b 0.853 0.500 0.501
Sb 1b 0.581 0.500 0.993
Sb 1a 0.722 0.000 0.674
Sb 1a 0.430 0.000 0.751
Er has 9 to 13 neighbours at 3.09–4.28 Å; Bi has 6 to 8 neighbours at 3.01–3.85 Å; Sb has 5 to 8 neighbours at 3.03–3.29 Å.
